# A search for the easiest sulfiding for F1-1: Mg5Zn4O2F14

Its self-consistent runs, the preliminary ones and those for corrections included. Energies and band edges depend on the cutoff and k-points, and different programs and functionals share no zero
| Program | Functional | Cutoff (eV) | Cell | Å³/atom | k-points | Energy (eV) | Pressure (GPa) | Largest force (eV/Å) |
| --- | --- | --- | --- | --- | --- | --- | --- | --- |
| VASP | r2scan+rvv10 (spin) | 500 | Mg2F4 | 10.788 | 20 | −42.61829 |  | 0.0567 |
| VASP | r2scan+rvv10 | 600 | Mg2F4 | 10.663 | 16 | −42.62235 | −0.072 | 0.0026 |
| VASP | r2scan+rvv10 | 600 | Mg2F4 | 10.663 | 63 | −42.62247 | −0.071 | 0.0030 |
| VASP | r2scan+rvv10 (spin) | 500 | Zn2F4 | 11.515 | 15 | −43.90478 |  | 0.0088 |
| VASP | r2scan+rvv10 | 600 | Zn2F4 | 11.451 | 12 | −43.88317 | −0.114 | 0.0015 |
| VASP | r2scan+rvv10 | 600 | Zn2F4 | 11.451 | 42 | −43.88317 | −0.103 | 0.0016 |
| VASP | r2scan+rvv10 (spin) | 500 | Zn2O2 | 11.788 | 21 | −35.15906 |  | 0.0176 |
| VASP | r2scan+rvv10 | 600 | Zn2O2 | 11.757 | 10 | −35.15202 | −0.087 | 0.0009 |
| VASP | r2scan+rvv10 | 600 | Zn2O2 | 11.757 | 48 | −35.15797 | −0.015 | 0.0007 |
| VASP | r2scan+rvv10 | 600 | S1H2 | 650.000 | 1 | −14.82476 | −0.001 | 0.0001 |
| VASP | r2scan+rvv10 | 600 | S1H2 | 650.000 | 1 | −14.82476 | −0.001 | 0.0002 |
| VASP | r2scan+rvv10 | 600 | O1H2 | 650.000 | 1 | −15.06425 | −0.002 | 0.0013 |
| VASP | r2scan+rvv10 | 600 | O1H2 | 650.000 | 1 | −15.06427 | −0.002 | 0.0012 |
| VASP | r2scan+rvv10 (spin) | 500 | Zn1S1 | 19.557 | 10 | −18.26099 |  | 0.0000 |
| VASP | r2scan+rvv10 | 600 | Zn1S1 | 19.424 | 8 | −18.22791 | 0.002 | 0.0000 |
| VASP | r2scan+rvv10 | 600 | Zn1S1 | 19.424 | 29 | −18.27162 | −0.168 | 0.0000 |
| VASP | r2scan+rvv10 (spin) | 500 | Mg2F4 | 10.794 | 15 | −42.63151 |  | 0.0286 |
| VASP | r2scan+rvv10 | 600 | Mg2F4 | 10.663 | 12 | −42.62252 | −0.068 | 0.0003 |
| VASP | r2scan+rvv10 | 600 | Mg2F4 | 10.663 | 42 | −42.62253 | −0.066 | 0.0005 |
| VASP | r2scan+rvv10 (spin) | 500 | Mg2Zn2F8 | 11.004 | 12 | −86.47923 |  | 0.0660 |
| VASP | r2scan+rvv10 | 600 | Mg2Zn2F8 | 10.881 | 12 | −86.44338 | −0.093 | 0.0023 |
| VASP | r2scan+rvv10 | 600 | Mg2Zn2F8 | 10.881 | 39 | −86.44448 | −0.053 | 0.0039 |
